# A search for spin spirals for F2-14: Mn5Co3F26

Its self-consistent runs
| Program | Functional | Cutoff (eV) | Cell | Å³/atom | k-points | Energy (eV) | Pressure (GPa) | Largest force (eV/Å) |
| --- | --- | --- | --- | --- | --- | --- | --- | --- |
| Our DFT code | r2scan+rvv10 (spin) | 500 | Co3Mn5F26 | 11.655 | 102 | −55962.90617 | −0.113 | 0.2677 |
| Our DFT code | r2scan+rvv10 (spin) | 500 | Co3Mn5F26 | 11.655 | 102 | −55962.77681 | −0.293 | 0.5107 |
| Our DFT code | r2scan+rvv10 (spin) | 500 | Co3Mn5F26 | 11.655 | 102 | −55962.77757 | −0.263 | 0.5158 |
| Our DFT code | r2scan+rvv10 (spin) | 500 | Co3Mn5F26 | 11.655 | 102 | −55962.86396 | −0.161 | 0.3107 |
| Our DFT code | r2scan+rvv10 (spin) | 500 | Co3Mn5F26 | 11.655 | 102 | −55962.80450 | −0.234 | 0.5101 |
| Our DFT code | r2scan+rvv10 (spin) | 500 | Co3Mn5F26 | 11.655 | 102 | −55962.83270 | −0.259 | 0.1333 |
| Our DFT code | r2scan+rvv10 (spin) | 500 | Co3Mn5F26 | 11.655 | 102 | −55962.78345 | −0.261 | 0.5056 |
| Our DFT code | r2scan+rvv10 (spin) | 500 | Co3Mn5F26 | 11.655 | 102 | −55962.78023 | −0.305 | 0.5010 |
| Our DFT code | r2scan+rvv10 (spin) | 500 | Co3Mn5F26 | 11.655 | 102 | −55962.87537 | −0.105 | 0.1600 |
| Our DFT code | r2scan+rvv10 (spin) | 500 | Co3Mn5F26 | 11.655 | 102 | −55962.78637 | −0.329 | 0.5098 |
| Our DFT code | r2scan+rvv10 (spin) | 500 | Co3Mn5F26 | 11.655 | 102 | −55962.85866 | −0.148 | 0.2521 |
| Our DFT code | r2scan+rvv10 (spin) | 500 | Co3Mn5F26 | 11.655 | 102 | −55962.81580 | −0.202 | 0.5126 |
| Our DFT code | r2scan+rvv10 (spin) | 500 | Co3Mn5F26 | 11.655 | 102 | −55962.77250 | −0.312 | 0.5156 |
| Our DFT code | r2scan+rvv10 (spin) | 500 | Co3Mn5F26 | 11.655 | 102 | −55962.81507 | −0.169 | 0.0510 |
